# A shear to the peak of the stress for F1-1: Sc2SnI8

Its self-consistent runs, the preliminary ones and those for corrections included. Energies and band edges depend on the cutoff and k-points, and different programs and functionals share no zero. A gap that is reported also takes in k-points off these meshes
| Program | Functional | Cutoff (eV) | Cell | Å³/atom | k-points | Energy (eV) | Band edges on its mesh (eV) | Pressure (GPa) | Largest force (eV/Å) |
| --- | --- | --- | --- | --- | --- | --- | --- | --- | --- |
| Our DFT code | r2scan+rvv10 | 500 | Sc4Sn2I16 | 38.980 | 7 | −141073.82930 | 5.1714 7.1341 | −0.000 | 0.0018 |
| Our DFT code | r2scan+rvv10 | 500 | Sc4Sn2I16 | 38.980 | 31 | −141073.82875 | 5.2318 7.1225 | 0.000 | 0.0019 |
| Our DFT code | r2scan+rvv10 | 500 | Sc4Sn2I16 | 38.980 | 13 | −141073.82609 | 5.2208 7.1147 | 0.003 | 0.0013 |
| Our DFT code | r2scan+rvv10 | 500 | Sc4Sn2I16 | 39.370 | 13 | −141073.81916 | 5.0795 7.0034 | −0.150 | 0.0012 |
| Our DFT code | r2scan+rvv10 | 500 | Sc4Sn2I16 | 39.370 | 13 | −141073.81551 | 5.0754 7.0078 | −0.157 | 0.0012 |
| Our DFT code | r2scan+rvv10 | 500 | Sc4Sn2I16 | 39.370 | 13 | −141073.82116 | 5.0978 6.9981 | −0.099 | 0.0007 |
| Our DFT code | r2scan+rvv10 | 500 | Sc4Sn2I16 | 38.980 | 13 | −141073.82381 | 5.2174 7.1151 | 0.003 | 0.0017 |
| Our DFT code | r2scan+rvv10 | 500 | Sc4Sn2I16 | 38.980 | 13 | −141073.82463 | 5.2213 7.1157 | 0.006 | 0.0015 |
| Our DFT code | r2scan+rvv10 | 500 | Sc4Sn2I16 | 38.997 | 13 | −141073.82626 | 5.2156 7.1095 | −0.000 | 0.0008 |
| Our DFT code | r2scan+rvv10 | 500 | Sc4Sn2I16 | 39.044 | 13 | −141073.78548 | 5.1936 7.0910 | 0.039 | 0.0008 |
| Our DFT code | r2scan+rvv10 | 500 | Sc4Sn2I16 | 39.196 | 13 | −141073.78630 | 5.1459 7.0453 | −0.003 | 0.0010 |
| Our DFT code | r2scan+rvv10 | 500 | Sc4Sn2I16 | 39.185 | 13 | −141073.78629 | 5.1497 7.0487 | 0.001 | 0.0004 |
| Our DFT code | r2scan+rvv10 | 500 | Sc4Sn2I16 | 39.435 | 13 | −141073.66175 | 5.0662 6.9761 | 0.085 | 0.0008 |
| Our DFT code | r2scan+rvv10 | 500 | Sc4Sn2I16 | 39.709 | 13 | −141073.66588 | 4.9871 6.8972 | 0.020 | 0.0024 |
| Our DFT code | r2scan+rvv10 | 500 | Sc4Sn2I16 | 39.777 | 13 | −141073.66604 | 4.9662 6.8782 | 0.002 | 0.0021 |
| Our DFT code | r2scan+rvv10 | 500 | Sc4Sn2I16 | 40.367 | 13 | −141073.51032 | 4.8130 6.7213 | 0.068 | 0.0019 |
| Our DFT code | r2scan+rvv10 | 500 | Sc4Sn2I16 | 40.660 | 13 | −141073.51275 | 4.7308 6.6420 | 0.005 | 0.0007 |
| Our DFT code | r2scan+rvv10 | 500 | Sc4Sn2I16 | 40.686 | 13 | −141073.51288 | 4.7226 6.6352 | −0.003 | 0.0017 |
| Our DFT code | r2scan+rvv10 | 500 | Sc4Sn2I16 | 40.748 | 13 | −141073.51376 | 4.7025 6.6185 | −0.019 | 0.0009 |
| Our DFT code | r2scan+rvv10 | 500 | Sc4Sn2I16 | 40.924 | 13 | −141073.52046 | 4.6454 6.5722 | −0.072 | 0.0018 |
| Our DFT code | r2scan+rvv10 | 500 | Sc4Sn2I16 | 41.089 | 13 | −141073.53180 | 4.5923 6.5285 | −0.129 | 0.0017 |
| Our DFT code | r2scan+rvv10 | 500 | Sc4Sn2I16 | 41.252 | 13 | −141073.54559 | 4.5577 6.4854 | −0.191 | 0.0007 |
| Our DFT code | r2scan+rvv10 | 500 | Sc4Sn2I16 | 41.414 | 13 | −141073.55933 | 4.5209 6.4431 | −0.254 | 0.0017 |
| Our DFT code | r2scan+rvv10 | 500 | Sc4Sn2I16 | 41.499 | 13 | −141073.57594 | 4.5049 6.4201 | −0.304 | 0.0005 |
| Our DFT code | r2scan+rvv10 | 500 | Sc4Sn2I16 | 41.527 | 13 | −141073.59444 | 4.5030 6.4113 | −0.345 | 0.0006 |
| Our DFT code | r2scan+rvv10 | 500 | Sc4Sn2I16 | 41.497 | 13 | −141073.61470 | 4.5169 6.4175 | −0.373 | 0.0007 |
| Our DFT code | r2scan+rvv10 | 500 | Sc4Sn2I16 | 41.399 | 13 | −141073.63698 | 4.5492 6.4407 | −0.386 | 0.0002 |
| Our DFT code | r2scan+rvv10 | 500 | Sc4Sn2I16 | 41.226 | 13 | −141073.66112 | 4.6023 6.4836 | −0.379 | 0.0004 |
| Our DFT code | r2scan+rvv10 | 500 | Sc4Sn2I16 | 41.539 | 13 | −141073.37774 | 4.5076 6.4127 | 0.021 | 0.0008 |
| Our DFT code | r2scan+rvv10 | 500 | Sc4Sn2I16 | 41.628 | 13 | −141073.37843 | 4.4801 6.3914 | −0.004 | 0.0019 |
| Our DFT code | r2scan+rvv10 | 500 | Sc4Sn2I16 | 41.801 | 13 | −141073.38117 | 4.4243 6.3532 | −0.055 | 0.0010 |
| Our DFT code | r2scan+rvv10 | 500 | Sc4Sn2I16 | 42.042 | 13 | −141073.38841 | 4.3433 6.2981 | −0.135 | 0.0021 |
| Our DFT code | r2scan+rvv10 | 500 | Sc4Sn2I16 | 42.270 | 13 | −141073.39730 | 4.2808 6.2426 | −0.220 | 0.0007 |
| Our DFT code | r2scan+rvv10 | 500 | Sc4Sn2I16 | 42.491 | 13 | −141073.40478 | 4.2214 6.1893 | −0.307 | 0.0017 |
| Our DFT code | r2scan+rvv10 | 500 | Sc4Sn2I16 | 42.598 | 13 | −141073.41904 | 4.1924 6.1633 | −0.378 | 0.0006 |
| Our DFT code | r2scan+rvv10 | 500 | Sc4Sn2I16 | 42.646 | 13 | −141073.43645 | 4.1777 6.1513 | −0.441 | 0.0016 |
| Our DFT code | r2scan+rvv10 | 500 | Sc4Sn2I16 | 42.638 | 13 | −141073.45731 | 4.1795 6.1527 | −0.494 | 0.0006 |
| Our DFT code | r2scan+rvv10 | 500 | Sc4Sn2I16 | 42.569 | 13 | −141073.48238 | 4.1987 6.1681 | −0.534 | 0.0006 |
| Our DFT code | r2scan+rvv10 | 500 | Sc4Sn2I16 | 42.432 | 13 | −141073.51271 | 4.2391 6.1999 | −0.559 | 0.0005 |
| Our DFT code | r2scan+rvv10 | 500 | Sc4Sn2I16 | 42.212 | 13 | −141073.54932 | 4.3043 6.2516 | −0.561 | 0.0007 |
| Our DFT code | r2scan+rvv10 | 500 | Sc4Sn2I16 | 41.878 | 13 | −141073.59342 | 4.4047 6.3317 | −0.531 | 0.0005 |
| Our DFT code | r2scan+rvv10 | 500 | Sc4Sn2I16 | 41.101 | 13 | −141073.44092 | 4.6175 6.5258 | 0.014 | 0.0014 |
| Our DFT code | r2scan+rvv10 | 500 | Sc4Sn2I16 | 41.167 | 13 | −141073.44122 | 4.5976 6.5094 | −0.002 | 0.0019 |
| Our DFT code | r2scan+rvv10 | 500 | Sc4Sn2I16 | 41.496 | 13 | −141073.44461 | 4.4950 6.4295 | −0.090 | 0.0004 |
| Our DFT code | r2scan+rvv10 | 500 | Sc4Sn2I16 | 41.790 | 13 | −141073.44925 | 4.4024 6.3558 | −0.174 | 0.0003 |
| Our DFT code | r2scan+rvv10 | 500 | Sc4Sn2I16 | 42.069 | 13 | −141073.45276 | 4.3324 6.2866 | −0.258 | 0.0003 |
| Our DFT code | r2scan+rvv10 | 500 | Sc4Sn2I16 | 42.308 | 13 | −141073.45523 | 4.2709 6.2283 | −0.336 | 0.0016 |
| Our DFT code | r2scan+rvv10 | 500 | Sc4Sn2I16 | 42.397 | 13 | −141073.46147 | 4.2484 6.2065 | −0.380 | 0.0008 |
| Our DFT code | r2scan+rvv10 | 500 | Sc4Sn2I16 | 42.442 | 13 | −141073.47552 | 4.2372 6.1951 | −0.430 | 0.0006 |
| Our DFT code | r2scan+rvv10 | 500 | Sc4Sn2I16 | 42.419 | 13 | −141073.49391 | 4.2436 6.1999 | −0.471 | 0.0006 |
| Our DFT code | r2scan+rvv10 | 500 | Sc4Sn2I16 | 42.325 | 13 | −141073.51740 | 4.2694 6.2222 | −0.500 | 0.0020 |
| Our DFT code | r2scan+rvv10 | 500 | Sc4Sn2I16 | 42.149 | 13 | −141073.54688 | 4.3192 6.2639 | −0.513 | 0.0005 |
| Our DFT code | r2scan+rvv10 | 500 | Sc4Sn2I16 | 41.884 | 13 | −141073.58290 | 4.3954 6.3281 | −0.506 | 0.0006 |
| Our DFT code | r2scan+rvv10 | 500 | Sc4Sn2I16 | 41.488 | 13 | −141073.62695 | 4.5130 6.4259 | −0.466 | 0.0023 |
| Our DFT code | r2scan+rvv10 | 500 | Sc4Sn2I16 | 40.914 | 13 | −141073.47601 | 4.6635 6.5756 | 0.001 | 0.0017 |
| Our DFT code | r2scan+rvv10 | 500 | Sc4Sn2I16 | 40.932 | 13 | −141073.47634 | 4.6579 6.5719 | −0.003 | 0.0020 |
| Our DFT code | r2scan+rvv10 | 500 | Sc4Sn2I16 | 40.997 | 13 | −141073.47944 | 4.6360 6.5548 | −0.023 | 0.0015 |
| Our DFT code | r2scan+rvv10 | 500 | Sc4Sn2I16 | 41.101 | 13 | −141073.49109 | 4.6010 6.5264 | −0.062 | 0.0017 |
| Our DFT code | r2scan+rvv10 | 500 | Sc4Sn2I16 | 41.202 | 13 | −141073.50851 | 4.5746 6.4987 | −0.109 | 0.0006 |
| Our DFT code | r2scan+rvv10 | 500 | Sc4Sn2I16 | 41.301 | 13 | −141073.52931 | 4.5584 6.4712 | −0.162 | 0.0009 |
| Our DFT code | r2scan+rvv10 | 500 | Sc4Sn2I16 | 41.401 | 13 | −141073.55074 | 4.5403 6.4436 | −0.218 | 0.0007 |
| Our DFT code | r2scan+rvv10 | 500 | Sc4Sn2I16 | 41.459 | 13 | −141073.57324 | 4.5320 6.4268 | −0.267 | 0.0007 |
| Our DFT code | r2scan+rvv10 | 500 | Sc4Sn2I16 | 41.474 | 13 | −141073.59597 | 4.5339 6.4207 | −0.308 | 0.0007 |
| Our DFT code | r2scan+rvv10 | 500 | Sc4Sn2I16 | 41.442 | 13 | −141073.61886 | 4.5475 6.4271 | −0.338 | 0.0012 |
| Our DFT code | r2scan+rvv10 | 500 | Sc4Sn2I16 | 41.354 | 13 | −141073.64174 | 4.5760 6.4480 | −0.353 | 0.0010 |
| Our DFT code | r2scan+rvv10 | 500 | Sc4Sn2I16 | 41.195 | 13 | −141073.66472 | 4.6231 6.4876 | −0.349 | 0.0015 |
| Our DFT code | r2scan+rvv10 | 500 | Sc4Sn2I16 | 40.931 | 13 | −141073.68823 | 4.7002 6.5556 | −0.317 | 0.0018 |
